# A search for the first reaction for F1-1: Mg5Zn8Sn5O4F28

Its self-consistent runs, the preliminary ones and those for corrections included. Energies and band edges depend on the cutoff and k-points, and different programs and functionals share no zero
| Program | Functional | Cutoff (eV) | Cell | Å³/atom | k-points | Energy (eV) | Pressure (GPa) | Largest force (eV/Å) |
| --- | --- | --- | --- | --- | --- | --- | --- | --- |
| VASP | r2scan+rvv10 (spin) | 500 | Mg2F4 | 10.788 | 20 | −42.61829 |  | 0.0567 |
| VASP | r2scan+rvv10 | 600 | Mg2F4 | 10.663 | 16 | −42.62235 | −0.072 | 0.0026 |
| VASP | r2scan+rvv10 | 600 | Mg2F4 | 10.663 | 63 | −42.62247 | −0.071 | 0.0030 |
| VASP | r2scan+rvv10 (spin) | 500 | Sn8F16 | 18.086 | 6 | −297.78426 |  | 0.1090 |
| VASP | r2scan+rvv10 | 600 | Sn8F16 | 16.644 | 6 | −297.94433 | 0.050 | 0.0166 |
| VASP | r2scan+rvv10 | 600 | Sn8F16 | 16.644 | 20 | −297.94736 | 0.072 | 0.0182 |
| VASP | r2scan+rvv10 (spin) | 500 | Zn2F4 | 11.515 | 15 | −43.90478 |  | 0.0088 |
| VASP | r2scan+rvv10 | 600 | Zn2F4 | 11.451 | 12 | −43.88317 | −0.113 | 0.0015 |
| VASP | r2scan+rvv10 | 600 | Zn2F4 | 11.451 | 42 | −43.88317 | −0.083 | 0.0017 |
| VASP | r2scan+rvv10 (spin) | 500 | Sn2O4 | 12.091 | 15 | −83.33456 |  | 0.0493 |
| VASP | r2scan+rvv10 | 600 | Sn2O4 | 12.022 | 12 | −83.33614 | −0.017 | 0.0026 |
| VASP | r2scan+rvv10 | 600 | Sn2O4 | 12.022 | 42 | −83.34061 | 0.068 | 0.0047 |
| VASP | r2scan+rvv10 | 600 | O1H2 | 650.000 | 1 | −15.06425 | −0.002 | 0.0013 |
| VASP | r2scan+rvv10 | 600 | O1H2 | 650.000 | 1 | −15.06427 | −0.002 | 0.0012 |
| VASP | r2scan+rvv10 (spin) | 500 | H24O12 | 7.553 | 6 | −189.25167 |  | 0.1471 |
| VASP | r2scan+rvv10 | 600 | H24O12 | 7.623 | 6 | −189.36404 | 0.038 | 0.0118 |
| VASP | r2scan+rvv10 | 600 | H24O12 | 7.623 | 16 | −189.36341 | −0.243 | 0.0126 |
| VASP | r2scan+rvv10 (spin) | 500 | H24O12 | 7.799 | 6 | −189.14530 |  | 0.1302 |
| VASP | r2scan+rvv10 | 600 | H24O12 | 7.701 | 6 | −189.29033 | 0.054 | 0.0072 |
| VASP | r2scan+rvv10 | 600 | H24O12 | 7.701 | 18 | −189.29000 | −0.189 | 0.0077 |
| VASP | r2scan+rvv10 (spin) | 500 | H8O4 | 6.227 | 12 | −63.04217 |  | 0.1829 |
| VASP | r2scan+rvv10 | 600 | H8O4 | 6.065 | 12 | −63.09342 | 0.128 | 0.0228 |
| VASP | r2scan+rvv10 | 600 | H8O4 | 6.065 | 40 | −63.09322 | −0.156 | 0.0229 |
| VASP | r2scan+rvv10 (spin) | 500 | Zn4F4H4O4 | 8.947 | 12 | −111.46768 |  | 0.1228 |
| VASP | r2scan+rvv10 | 600 | Zn4F4H4O4 | 8.855 | 10 | −111.45727 | 0.010 | 0.0061 |
| VASP | r2scan+rvv10 | 600 | Zn4F4H4O4 | 8.855 | 36 | −111.45751 | −0.009 | 0.0067 |
| VASP | r2scan+rvv10 (spin) | 500 | Mg2F4 | 10.794 | 15 | −42.63151 |  | 0.0286 |
| VASP | r2scan+rvv10 | 600 | Mg2F4 | 10.663 | 12 | −42.62252 | −0.068 | 0.0003 |
| VASP | r2scan+rvv10 | 600 | Mg2F4 | 10.663 | 42 | −42.62253 | −0.066 | 0.0005 |
| VASP | r2scan+rvv10 (spin) | 500 | Sn12O24 | 12.013 | 6 | −499.65001 |  | 0.0407 |
| VASP | r2scan+rvv10 | 600 | Sn12O24 | 11.934 | 6 | −499.66321 | 0.078 | 0.0116 |
| VASP | r2scan+rvv10 | 600 | Sn12O24 | 11.934 | 18 | −499.67825 | 0.048 | 0.0098 |
| VASP | r2scan+rvv10 (spin) | 500 | Mg2Zn2F8 | 11.004 | 12 | −86.47923 |  | 0.0660 |
| VASP | r2scan+rvv10 | 600 | Mg2Zn2F8 | 10.881 | 12 | −86.44338 | −0.093 | 0.0023 |
| VASP | r2scan+rvv10 | 600 | Mg2Zn2F8 | 10.881 | 39 | −86.44448 | −0.053 | 0.0039 |
| VASP | r2scan+rvv10 (spin) | 500 | Sn16O4F24 | 19.535 | 4 | −578.66340 |  | 0.0851 |
| VASP | r2scan+rvv10 | 600 | Sn16O4F24 | 18.435 | 4 | −578.75719 | −0.009 | 0.0161 |
| VASP | r2scan+rvv10 | 600 | Sn16O4F24 | 18.435 | 12 | −578.76104 | −0.010 | 0.0166 |
| VASP | r2scan+rvv10 (spin) | 500 | Zn6H4O4F8 | 9.942 | 10 | −155.18126 |  | 0.1272 |
| VASP | r2scan+rvv10 | 600 | Zn6H4O4F8 | 9.785 | 8 | −155.18721 | −0.089 | 0.0383 |
| VASP | r2scan+rvv10 | 600 | Zn6H4O4F8 | 9.785 | 33 | −155.18753 | −0.062 | 0.0389 |
| VASP | r2scan+rvv10 (spin) | 500 | Sn4F8 | 16.429 | 10 | −149.03526 |  | 0.0919 |
| VASP | r2scan+rvv10 | 600 | Sn4F8 | 16.482 | 8 | −149.04516 | 0.054 | 0.0112 |
| VASP | r2scan+rvv10 | 600 | Sn4F8 | 16.482 | 26 | −149.04524 | −0.009 | 0.0130 |
| VASP | r2scan+rvv10 (spin) | 500 | Mg2Zn4F12 | 11.308 | 9 | −130.38952 |  | 0.0966 |
| VASP | r2scan+rvv10 | 600 | Mg2Zn4F12 | 11.188 | 6 | −130.35760 | −0.034 | 0.0022 |
| VASP | r2scan+rvv10 | 600 | Mg2Zn4F12 | 11.188 | 18 | −130.35820 | −0.025 | 0.0020 |
| VASP | r2scan+rvv10 (spin) | 500 | Sn4O2F4 | 19.130 | 12 | −140.33525 |  | 0.0779 |
| VASP | r2scan+rvv10 | 600 | Sn4O2F4 | 18.097 | 9 | −140.37116 | −0.012 | 0.0239 |
| VASP | r2scan+rvv10 | 600 | Sn4O2F4 | 18.097 | 37 | −140.37473 | −0.023 | 0.0141 |
